# A pull to the peak of the stress for F1-1: Ti2Si3Se9O

Its self-consistent runs, the preliminary ones and those for corrections included. Energies and band edges depend on the cutoff and k-points, and different programs and functionals share no zero. A gap that is reported also takes in k-points off these meshes
| Program | Functional | Cutoff (eV) | Cell | Å³/atom | k-points | Energy (eV) | Band edges on its mesh (eV) | Pressure (GPa) | Largest force (eV/Å) |
| --- | --- | --- | --- | --- | --- | --- | --- | --- | --- |
| Our DFT code | r2scan+rvv10 | 500 | Ti4Si6O2Se18 | 23.775 | 30 | −113590.26756 | 7.0201 7.0325 | −0.001 | 0.0041 |
| Our DFT code | r2scan+rvv10 | 500 | Ti4Si6O2Se18 | 23.775 | 48 | −113590.26768 | 7.0259 7.0272 | −0.001 | 0.0038 |
| Our DFT code | r2scan+rvv10 | 500 | Ti4Si6O2Se18 | 23.878 | 48 | −113590.25242 |  | −0.113 | 0.0017 |
| Our DFT code | r2scan+rvv10 | 500 | Ti4Si6O2Se18 | 24.173 | 48 | −113590.24741 | 6.8277 6.8286 | −0.361 | 0.0006 |
| Our DFT code | r2scan+rvv10 | 500 | Ti4Si6O2Se18 | 24.046 | 48 | −113590.23880 | 6.8659 6.8935 | −0.516 | 0.0017 |
| Our DFT code | r2scan+rvv10 | 500 | Ti4Si6O2Se18 | 23.877 | 48 | −113590.24527 |  | −0.148 | 0.0013 |
| Our DFT code | r2scan+rvv10 | 500 | Ti4Si6O2Se18 | 23.926 | 48 | −113590.25477 | 6.9557 6.9561 | −0.191 | 0.0012 |
| Our DFT code | r2scan+rvv10 | 500 | Ti4Si6O2Se18 | 24.363 | 48 | −113590.07271 |  | −0.667 | 0.0012 |
| Our DFT code | r2scan+rvv10 | 500 | Ti4Si6O2Se18 | 24.436 | 48 | −113590.07328 |  | −0.719 | 0.0017 |
| Our DFT code | r2scan+rvv10 | 500 | Ti4Si6O2Se18 | 25.093 | 48 | −113589.54351 |  | −1.247 | 0.0021 |
| Our DFT code | r2scan+rvv10 | 500 | Ti4Si6O2Se18 | 25.119 | 48 | −113589.54424 |  | −1.282 | 0.0018 |
| Our DFT code | r2scan+rvv10 | 500 | Ti4Si6O2Se18 | 25.119 | 48 | −113589.54385 |  | −1.285 | 0.0017 |
| Our DFT code | r2scan+rvv10 | 500 | Ti4Si6O2Se18 | 25.783 | 48 | −113588.75117 |  | −1.725 | 0.0073 |
| Our DFT code | r2scan+rvv10 | 500 | Ti4Si6O2Se18 | 25.812 | 48 | −113588.75060 |  | −1.747 | 0.0067 |
| Our DFT code | r2scan+rvv10 | 500 | Ti4Si6O2Se18 | 26.490 | 48 | −113587.73487 |  | −2.187 | 0.0036 |
| Our DFT code | r2scan+rvv10 | 500 | Ti4Si6O2Se18 | 26.487 | 48 | −113587.73378 |  | −2.184 | 0.0054 |
| Our DFT code | r2scan+rvv10 | 500 | Ti4Si6O2Se18 | 27.145 | 48 | −113588.76954 |  | 0.014 | 0.0057 |
| Our DFT code | r2scan+rvv10 | 500 | Ti4Si6O2Se18 | 27.384 | 48 | −113588.79929 |  | −0.092 | 0.0053 |
| Our DFT code | r2scan+rvv10 | 500 | Ti4Si6O2Se18 | 27.329 | 48 | −113588.80370 |  | −0.094 | 0.0062 |
| Our DFT code | r2scan+rvv10 | 500 | Ti4Si6O2Se18 | 27.055 | 48 | −113588.81529 |  | −0.126 | 0.0059 |
| Our DFT code | r2scan+rvv10 | 500 | Ti4Si6O2Se18 | 26.742 | 48 | −113588.83089 |  | −0.182 | 0.0007 |
| Our DFT code | r2scan+rvv10 | 500 | Ti4Si6O2Se18 | 26.406 | 48 | −113588.86504 |  | −0.561 | 0.0006 |
| Our DFT code | r2scan+rvv10 | 500 | Ti4Si6O2Se18 | 26.051 | 48 | −113589.06568 |  | −1.339 | 0.0030 |
| Our DFT code | r2scan+rvv10 | 500 | Ti4Si6O2Se18 | 25.677 | 48 | −113589.19878 |  | −1.146 | 0.0076 |
| Our DFT code | r2scan+rvv10 | 500 | Ti4Si6O2Se18 | 25.153 | 48 | −113589.33973 |  | −1.079 | 0.0081 |
| Our DFT code | r2scan+rvv10 | 500 | Ti4Si6O2Se18 | 24.701 | 48 | −113589.38495 |  | −1.105 | 0.0065 |
| Our DFT code | r2scan+rvv10 | 500 | Ti4Si6O2Se18 | 24.650 | 48 | −113589.37628 |  | −1.151 | 0.0104 |
| Our DFT code | r2scan+rvv10 | 500 | Ti4Si6O2Se18 | 24.616 | 48 | −113589.37313 |  | −1.122 | 0.0089 |
| Our DFT code | r2scan+rvv10 | 500 | Ti4Si6O2Se18 | 26.152 | 48 | −113588.26898 |  | −1.969 | 0.0099 |
| Our DFT code | r2scan+rvv10 | 500 | Ti4Si6O2Se18 | 26.818 | 48 | −113587.14805 |  | −2.390 | 0.0093 |
| Our DFT code | r2scan+rvv10 | 500 | Ti4Si6O2Se18 | 26.653 | 48 | −113587.44695 |  | −2.294 | 0.0064 |
| Our DFT code | r2scan+rvv10 | 500 | Ti4Si6O2Se18 | 26.982 | 48 | −113586.83814 |  | −2.484 | 0.0039 |
